# A molecule's splitting by DFT for F2-1: Y12ZnSn4

Its self-consistent runs, the preliminary ones and those for corrections included. Energies and band edges depend on the cutoff and k-points, and different programs and functionals share no zero. A gap that is reported also takes in k-points off these meshes
| Program | Functional | Cutoff (eV) | Cell | Å³/atom | k-points | Energy (eV) | Band edges on its mesh (eV) | Pressure (GPa) | Largest force (eV/Å) |
| --- | --- | --- | --- | --- | --- | --- | --- | --- | --- |
| Our DFT code | r2scan | 500 | Y24Zn2Sn8 | 29.161 | 7 | −147611.58210 |  | 0.602 | 0.0347 |
| Our DFT code | r2scan | 500 | Y24Zn2Sn8 | 29.484 | 15 | −147611.59185 |  | −0.000 | 0.0020 |
| Our DFT code | r2scan | 500 | Y24Zn2Sn8 | 29.484 | 32 | −147611.58858 |  | 0.002 | 0.0048 |
| Our DFT code | r2scan | 500 | Y24Sn8Zn2 | 67.839 | 7 | −147598.96755 |  | −0.271 | 0.5075 |
| Our DFT code | r2scan | 500 | Y24Sn8Zn2 | 67.839 | 7 | −147599.12547 |  | −0.390 | 0.4542 |
| Our DFT code | r2scan | 500 | Y24Sn8Zn2 | 67.839 | 7 | −147599.03214 |  | −0.405 | 0.4193 |
| Our DFT code | r2scan | 500 | H2 | 975.000 | 1 | −31.89127 | −10.8019 0.0807 | 0.000 | 0.0089 |
| Our DFT code | r2scan | 500 | Y24Sn8Zn2H2 | 64.070 | 5 | −147630.71694 | 2.7536 2.7657 | −0.542 | 0.4471 |
| Our DFT code | r2scan | 500 | Y24Sn8Zn2 | 67.839 | 4 | −147599.11472 |  | −0.390 | 0.4511 |
| Our DFT code | r2scan | 500 | Y24Sn8Zn2H2 | 64.070 | 5 | −147630.97964 |  | −0.369 | 0.3619 |
| Our DFT code | r2scan | 500 | Y24Sn8Zn2 | 67.839 | 4 | −147599.02718 |  | −0.405 | 0.4139 |
| Our DFT code | r2scan | 500 | Y24Sn8Zn2H2 | 64.070 | 5 | −147630.86165 | 2.6772 2.6893 | −0.369 | 0.4380 |
| Our DFT code | r2scan | 500 | Y24Sn8Zn2H2 | 64.070 | 5 | −147631.01018 |  | −0.375 | 0.3833 |
| Our DFT code | r2scan | 500 | Y24Sn8Zn2H2 | 64.070 | 5 | −147631.02075 |  | −0.390 | 0.4004 |
| Our DFT code | r2scan | 500 | Y24Sn8Zn2H2 | 64.070 | 5 | −147631.02331 |  | −0.411 | 0.4126 |
| Our DFT code | r2scan | 500 | Y24Sn8Zn2H2 | 64.070 | 5 | −147631.02709 |  | −0.413 | 0.4201 |
| Our DFT code | r2scan | 500 | Y24Sn8Zn2H2 | 64.070 | 5 | −147631.02174 |  | −0.430 | 0.4284 |
| Our DFT code | r2scan | 500 | Y24Sn8Zn2H2 | 64.070 | 5 | −147630.96326 | 2.7363 2.7478 | −0.379 | 0.4466 |
| Our DFT code | r2scan | 500 | Y24Sn8Zn2H2 | 64.070 | 5 | −147630.94633 | 2.7502 2.7550 | −0.374 | 0.4439 |
| Our DFT code | r2scan | 500 | Y24Sn8Zn2H2 | 64.070 | 5 | −147630.93286 |  | −0.369 | 0.4404 |
| Our DFT code | r2scan | 500 | Y24Sn8Zn2H2 | 64.070 | 5 | −147630.93403 |  | −0.366 | 0.4373 |
| Our DFT code | r2scan | 500 | Y24Sn8Zn2H2 | 64.070 | 5 | −147630.96341 |  | −0.365 | 0.6221 |
| Our DFT code | r2scan | 500 | Y24Sn8Zn2H2 | 64.070 | 5 | −147631.03558 | 2.7208 2.7242 | −0.368 | 1.0650 |
| Our DFT code | r2scan | 500 | Y24Sn8Zn2H2 | 64.070 | 5 | −147631.17615 |  | −0.377 | 1.5008 |
| Our DFT code | r2scan | 500 | Y24Sn8Zn2H2 | 64.070 | 5 | −147631.54029 |  | −0.491 | 0.6228 |
| Our DFT code | r2scan | 500 | Y24Sn8Zn2H2 | 64.070 | 5 | −147631.90967 |  | −0.559 | 0.7792 |
| Our DFT code | r2scan | 500 | Y24Sn8Zn2H2 | 64.070 | 5 | −147632.48725 |  | −0.610 | 1.3207 |
| Our DFT code | r2scan | 500 | Y24Sn8Zn2H2 | 64.070 | 5 | −147630.94519 | 2.7611 2.7680 | −0.387 | 0.4209 |
| Our DFT code | r2scan | 500 | Y24Sn8Zn2H2 | 64.070 | 5 | −147630.95046 | 2.7519 2.7752 | −0.419 | 0.4152 |
| Our DFT code | r2scan | 500 | Y24Sn8Zn2H2 | 64.070 | 5 | −147630.95005 | 2.7528 2.7750 | −0.419 | 0.4161 |
| Our DFT code | r2scan | 500 | Y24Sn8Zn2H2 | 64.070 | 5 | −147630.94985 | 2.7552 2.7750 | −0.418 | 0.4158 |
| Our DFT code | r2scan | 500 | Y24Sn8Zn2H2 | 64.070 | 5 | −147630.95339 | 2.7499 2.7722 | −0.423 | 0.4152 |
| Our DFT code | r2scan | 500 | Y24Sn8Zn2H2 | 64.070 | 5 | −147631.01587 |  | −0.392 | 0.4507 |
| Our DFT code | r2scan | 500 | Y24Sn8Zn2H2 | 64.070 | 5 | −147631.01449 |  | −0.419 | 0.4549 |
| Our DFT code | r2scan | 500 | Y24Sn8Zn2H2 | 64.070 | 5 | −147631.01328 |  | −0.443 | 0.4533 |
| Our DFT code | r2scan | 500 | Y24Sn8Zn2H2 | 64.070 | 5 | −147631.02666 |  | −0.463 | 0.4561 |
| Our DFT code | r2scan | 500 | Y24Sn8Zn2H2 | 64.070 | 5 | −147631.04860 |  | −0.474 | 0.4626 |
| Our DFT code | r2scan | 500 | Y24Sn8Zn2H2 | 64.070 | 5 | −147631.08505 |  | −0.480 | 0.4619 |
| Our DFT code | r2scan | 500 | Y24Sn8Zn2H2 | 64.070 | 5 | −147631.12271 |  | −0.462 | 0.4489 |
| Our DFT code | r2scan | 500 | Y24Sn8Zn2H2 | 64.070 | 5 | −147631.12596 |  | −0.423 | 0.4457 |
| Our DFT code | r2scan | 500 | Y24Sn8Zn2H2 | 64.070 | 5 | −147631.10757 |  | −0.396 | 0.4510 |
| Our DFT code | r2scan | 500 | Y24Sn8Zn2H2 | 64.070 | 5 | −147631.09980 |  | −0.413 | 0.4441 |
| Our DFT code | r2scan | 500 | Y24Sn8Zn2H2 | 64.070 | 5 | −147631.15358 |  | −0.461 | 0.4494 |
| Our DFT code | r2scan | 500 | Y24Sn8Zn2H2 | 64.070 | 5 | −147631.20119 |  | −0.477 | 0.4614 |
| Our DFT code | r2scan | 500 | Y24Sn8Zn2H2 | 64.070 | 5 | −147631.31102 |  | −0.527 | 0.4865 |
| Our DFT code | r2scan | 500 | Y24Sn8Zn2H2 | 64.070 | 5 | −147631.84995 | 2.7449 2.7480 | −0.537 | 1.2535 |
| Our DFT code | r2scan | 500 | Y24Sn8Zn2H2 | 64.070 | 5 | −147631.01519 |  | −0.392 | 0.4504 |
| Our DFT code | r2scan | 500 | Y24Sn8Zn2H2 | 64.070 | 5 | −147631.01962 |  | −0.414 | 0.4485 |
| Our DFT code | r2scan | 500 | Y24Sn8Zn2H2 | 64.070 | 5 | −147631.01233 |  | −0.452 | 0.4514 |
| Our DFT code | r2scan | 500 | Y24Sn8Zn2H2 | 64.070 | 5 | −147631.02673 |  | −0.468 | 0.4586 |
| Our DFT code | r2scan | 500 | Y24Sn8Zn2H2 | 64.070 | 5 | −147631.04898 |  | −0.467 | 0.4560 |
| Our DFT code | r2scan | 500 | Y24Sn8Zn2H2 | 64.070 | 5 | −147631.09211 |  | −0.471 | 0.4576 |
| Our DFT code | r2scan | 500 | Y24Sn8Zn2H2 | 64.070 | 5 | −147631.12663 |  | −0.446 | 0.4431 |
| Our DFT code | r2scan | 500 | Y24Sn8Zn2H2 | 64.070 | 5 | −147631.12505 |  | −0.396 | 0.4483 |
| Our DFT code | r2scan | 500 | Y24Sn8Zn2H2 | 64.070 | 5 | −147631.09134 |  | −0.354 | 0.4596 |
| Our DFT code | r2scan | 500 | Y24Sn8Zn2H2 | 64.070 | 5 | −147631.09189 |  | −0.374 | 0.4559 |
| Our DFT code | r2scan | 500 | Y24Sn8Zn2H2 | 64.070 | 5 | −147631.09860 |  | −0.406 | 0.4523 |
| Our DFT code | r2scan | 500 | Y24Sn8Zn2H2 | 64.070 | 5 | −147631.14413 | 2.7238 2.7247 | −0.459 | 0.4507 |
| Our DFT code | r2scan | 500 | Y24Sn8Zn2H2 | 64.070 | 5 | −147631.31511 | 2.7255 2.7328 | −0.503 | 0.4440 |
| Our DFT code | r2scan | 500 | Y24Sn8Zn2H2 | 64.070 | 5 | −147631.78919 | 2.7234 2.7247 | −0.518 | 1.2977 |
| Our DFT code | r2scan | 500 | Y24Sn8Zn2H2 | 64.070 | 5 | −147631.12142 |  | −0.345 | 0.4511 |
| Our DFT code | r2scan | 500 | Y24Sn8Zn2H2 | 64.070 | 5 | −147631.13365 |  | −0.344 | 0.4492 |
| Our DFT code | r2scan | 500 | Y24Sn8Zn2H2 | 64.070 | 5 | −147631.14475 |  | −0.356 | 0.4452 |
| Our DFT code | r2scan | 500 | Y24Sn8Zn2H2 | 64.070 | 5 | −147631.15296 |  | −0.363 | 0.4414 |
| Our DFT code | r2scan | 500 | Y24Sn8Zn2H2 | 64.070 | 5 | −147631.15958 |  | −0.374 | 0.4356 |
| Our DFT code | r2scan | 500 | Y24Sn8Zn2H2 | 64.070 | 5 | −147631.16585 |  | −0.377 | 0.4335 |
| Our DFT code | r2scan | 500 | Y24Sn8Zn2H2 | 64.070 | 5 | −147631.17143 |  | −0.385 | 0.4335 |
| Our DFT code | r2scan | 500 | Y24Sn8Zn2H2 | 64.070 | 5 | −147631.17906 |  | −0.397 | 0.4347 |
| Our DFT code | r2scan | 500 | Y24Sn8Zn2H2 | 64.070 | 5 | −147631.01420 |  | −0.393 | 0.4526 |
| Our DFT code | r2scan | 500 | Y24Sn8Zn2H2 | 64.070 | 5 | −147631.01911 |  | −0.429 | 0.4487 |
| Our DFT code | r2scan | 500 | Y24Sn8Zn2H2 | 64.070 | 5 | −147631.03568 |  | −0.441 | 0.4379 |
| Our DFT code | r2scan | 500 | Y24Sn8Zn2H2 | 64.070 | 5 | −147631.06733 |  | −0.466 | 0.4434 |
| Our DFT code | r2scan | 500 | Y24Sn8Zn2H2 | 64.070 | 5 | −147631.11424 |  | −0.484 | 0.4233 |
| Our DFT code | r2scan | 500 | Y24Sn8Zn2H2 | 64.070 | 5 | −147631.12164 |  | −0.468 | 0.4326 |
| Our DFT code | r2scan | 500 | Y24Sn8Zn2H2 | 64.070 | 5 | −147631.08919 | 2.7475 2.7513 | −0.468 | 0.4356 |
| Our DFT code | r2scan | 500 | Y24Sn8Zn2H2 | 64.070 | 5 | −147631.00440 | 2.7673 2.7842 | −0.531 | 0.4671 |
| Our DFT code | r2scan | 500 | Y24Sn8Zn2H2 | 64.070 | 5 | −147630.96096 | 2.7736 2.7844 | −0.504 | 0.4849 |
| Our DFT code | r2scan | 500 | Y24Sn8Zn2H2 | 64.070 | 5 | −147630.52831 | 2.7493 2.7574 | −0.575 | 1.6587 |
| Our DFT code | r2scan | 500 | Y24Sn8Zn2H2 | 64.070 | 5 | −147630.48987 | 2.7528 2.7654 | −0.545 | 1.2956 |
| Our DFT code | r2scan | 500 | Y24Sn8Zn2H2 | 64.070 | 5 | −147630.68844 |  | −0.558 | 0.8251 |
| Our DFT code | r2scan | 500 | Y24Sn8Zn2H2 | 64.070 | 5 | −147631.22422 |  | −0.569 | 0.7256 |
| Our DFT code | r2scan | 500 | Y24Sn8Zn2H2 | 64.070 | 5 | −147631.91310 |  | −0.532 | 1.1054 |
| Our DFT code | r2scan | 500 | Y24Sn8Zn2H2 | 64.070 | 5 | −147630.73793 | 2.7502 2.7666 | −0.542 | 1.3607 |
| Our DFT code | r2scan | 500 | Y24Sn8Zn2H2 | 64.070 | 5 | −147630.79362 | 2.7741 2.7858 | −0.428 | 3.3008 |
| Our DFT code | r2scan | 500 | Y24Sn8Zn2H2 | 64.070 | 5 | −147630.94540 | 2.7644 2.7770 | −0.498 | 0.5343 |
| Our DFT code | r2scan | 500 | Y24Sn8Zn2H2 | 64.070 | 5 | −147631.00924 | 2.7637 2.7707 | −0.478 | 0.5232 |
| Our DFT code | r2scan | 500 | Y24Sn8Zn2H2 | 64.070 | 5 | −147631.07489 |  | −0.456 | 0.4966 |
| Our DFT code | r2scan | 500 | Y24Sn8Zn2H2 | 64.070 | 5 | −147631.13833 | 2.7513 2.7517 | −0.439 | 0.4524 |
| Our DFT code | r2scan | 500 | Y24Sn8Zn2H2 | 64.070 | 5 | −147631.17298 |  | −0.417 | 0.4001 |
| Our DFT code | r2scan | 500 | Y24Sn8Zn2H2 | 64.070 | 5 | −147631.18061 |  | −0.403 | 0.4081 |
| Our DFT code | r2scan | 500 | Y24Sn8Zn2H2 | 64.070 | 5 | −147631.18409 |  | −0.399 | 0.4271 |
| Our DFT code | r2scan | 500 | Y24Sn8Zn2H2 | 64.070 | 5 | −147631.18658 |  | −0.400 | 0.4393 |
| Our DFT code | r2scan | 500 | Y24Sn8Zn2H2 | 64.070 | 5 | −147631.19021 |  | −0.388 | 0.4379 |
| Our DFT code | r2scan | 500 | Y24Sn8Zn2H2 | 64.070 | 5 | −147631.19331 |  | −0.393 | 0.4331 |
| Our DFT code | r2scan | 500 | Y24Sn8Zn2H2 | 64.070 | 5 | −147631.19483 |  | −0.389 | 0.4324 |
| Our DFT code | r2scan | 500 | Y24Sn8Zn2H2 | 64.070 | 5 | −147631.19603 |  | −0.389 | 0.4318 |
| Our DFT code | r2scan | 500 | Y24Sn8Zn2H2 | 64.070 | 5 | −147631.19353 |  | −0.380 | 0.4483 |
| Our DFT code | r2scan | 500 | Y24Sn8Zn2H2 | 64.070 | 5 | −147630.93732 |  | −0.409 | 0.4139 |
| Our DFT code | r2scan | 500 | Y24Sn8Zn2H2 | 64.070 | 5 | −147630.95173 |  | −0.409 | 0.4142 |
| Our DFT code | r2scan | 500 | Y24Sn8Zn2H2 | 64.070 | 5 | −147630.97663 |  | −0.409 | 0.4147 |
| Our DFT code | r2scan | 500 | Y24Sn8Zn2H2 | 64.070 | 5 | −147631.01555 |  | −0.406 | 0.4158 |
| Our DFT code | r2scan | 500 | Y24Sn8Zn2H2 | 64.070 | 5 | −147631.04544 |  | −0.389 | 0.5709 |
| Our DFT code | r2scan | 500 | Y24Sn8Zn2H2 | 64.070 | 5 | −147631.00837 |  | −0.370 | 0.8469 |
| Our DFT code | r2scan | 500 | Y24Sn8Zn2H2 | 64.070 | 5 | −147630.97760 |  | −0.373 | 0.7729 |
| Our DFT code | r2scan | 500 | Y24Sn8Zn2H2 | 64.070 | 5 | −147630.97469 |  | −0.364 | 1.0498 |
| Our DFT code | r2scan | 500 | Y24Sn8Zn2H2 | 64.070 | 5 | −147630.95677 |  | −0.348 | 1.6362 |
| Our DFT code | r2scan | 500 | Y24Sn8Zn2H2 | 64.070 | 5 | −147630.86341 |  | −0.352 | 2.0477 |
| Our DFT code | r2scan | 500 | Y24Sn8Zn2H2 | 64.070 | 5 | −147630.78767 |  | −0.368 | 2.0467 |
| Our DFT code | r2scan | 500 | Y24Sn8Zn2H2 | 64.070 | 5 | −147630.79828 |  | −0.407 | 1.7685 |
| Our DFT code | r2scan | 500 | Y24Sn8Zn2H2 | 64.070 | 5 | −147631.02739 |  | −0.513 | 0.3641 |
| Our DFT code | r2scan | 500 | Y24Sn8Zn2H2 | 64.070 | 5 | −147631.60435 | 2.6628 2.6752 | −0.499 | 1.3895 |
| Our DFT code | r2scan | 500 | Y24Sn8Zn2H2 | 64.070 | 5 | −147630.88910 |  | −0.394 | 0.6553 |
| Our DFT code | r2scan | 500 | Y24Sn8Zn2H2 | 64.070 | 5 | −147630.89398 |  | −0.418 | 0.3914 |
| Our DFT code | r2scan | 500 | Y24Sn8Zn2H2 | 64.070 | 5 | −147630.93155 |  | −0.444 | 0.3660 |
| Our DFT code | r2scan | 500 | Y24Sn8Zn2H2 | 64.070 | 5 | −147631.00501 |  | −0.431 | 0.5871 |
| Our DFT code | r2scan | 500 | Y24Sn8Zn2H2 | 64.070 | 5 | −147631.03990 |  | −0.441 | 0.5727 |
| Our DFT code | r2scan | 500 | Y24Sn8Zn2H2 | 64.070 | 5 | −147631.16569 |  | −0.458 | 0.8700 |
| Our DFT code | r2scan | 500 | Y24Sn8Zn2H2 | 64.070 | 5 | −147631.22802 |  | −0.465 | 0.9972 |
| Our DFT code | r2scan | 500 | Y24Sn8Zn2H2 | 64.070 | 5 | −147631.32512 |  | −0.473 | 1.1558 |
| Our DFT code | r2scan | 500 | Y24Sn8Zn2H2 | 64.070 | 5 | −147631.40815 |  | −0.478 | 1.2452 |
| Our DFT code | r2scan | 500 | Y24Sn8Zn2H2 | 64.070 | 5 | −147631.52353 |  | −0.484 | 1.3165 |
| Our DFT code | r2scan | 500 | Y24Sn8Zn2H2 | 64.070 | 5 | −147631.70192 |  | −0.491 | 1.3264 |
| Our DFT code | r2scan | 500 | Y24Sn8Zn2H2 | 64.070 | 5 | −147631.62527 |  | −0.471 | 1.3175 |
| Our DFT code | r2scan | 500 | Y24Sn8Zn2H2 | 64.070 | 5 | −147631.45287 |  | −0.458 | 1.1990 |
| Our DFT code | r2scan | 500 | Y24Sn8Zn2H2 | 64.070 | 5 | −147631.46552 |  | −0.428 | 1.1302 |
| Our DFT code | r2scan | 500 | Y24Sn8Zn2H2 | 64.070 | 5 | −147631.45467 |  | −0.418 | 1.0660 |
| Our DFT code | r2scan | 500 | Y24Sn8Zn2H2 | 64.070 | 5 | −147631.35814 |  | −0.395 | 1.0750 |
| Our DFT code | r2scan | 500 | Y24Sn8Zn2H2 | 64.070 | 5 | −147631.30816 |  | −0.410 | 1.1317 |
| Our DFT code | r2scan | 500 | Y24Sn8Zn2H2 | 64.070 | 5 | −147631.06855 |  | −0.400 | 1.2382 |
| Our DFT code | r2scan | 500 | Y24Sn8Zn2H2 | 64.070 | 5 | −147630.94038 |  | −0.409 | 0.4140 |
| Our DFT code | r2scan | 500 | Y24Sn8Zn2H2 | 64.070 | 5 | −147630.94890 |  | −0.414 | 0.4057 |
| Our DFT code | r2scan | 500 | Y24Sn8Zn2H2 | 64.070 | 5 | −147630.97364 |  | −0.422 | 0.4102 |
| Our DFT code | r2scan | 500 | Y24Sn8Zn2H2 | 64.070 | 5 | −147631.01249 |  | −0.435 | 0.4184 |
| Our DFT code | r2scan | 500 | Y24Sn8Zn2H2 | 64.070 | 5 | −147631.04624 |  | −0.409 | 0.4114 |
| Our DFT code | r2scan | 500 | Y24Sn8Zn2H2 | 64.070 | 5 | −147631.04161 |  | −0.384 | 0.4038 |
| Our DFT code | r2scan | 500 | Y24Sn8Zn2H2 | 64.070 | 5 | −147631.03884 |  | −0.394 | 0.3931 |
| Our DFT code | r2scan | 500 | Y24Sn8Zn2H2 | 64.070 | 5 | −147631.01474 |  | −0.367 | 0.3819 |
| Our DFT code | r2scan | 500 | Y24Sn8Zn2H2 | 64.070 | 5 | −147630.95494 |  | −0.310 | 0.3667 |
| Our DFT code | r2scan | 500 | Y24Sn8Zn2H2 | 64.070 | 5 | −147630.68229 |  | −0.371 | 1.2239 |
| Our DFT code | r2scan | 500 | Y24Sn8Zn2H2 | 64.070 | 5 | −147630.53469 |  | −0.354 | 0.7299 |
| Our DFT code | r2scan | 500 | Y24Sn8Zn2H2 | 64.070 | 5 | −147630.53920 | 2.6579 2.6602 | −0.350 | 0.7246 |
| Our DFT code | r2scan | 500 | Y24Sn8Zn2H2 | 64.070 | 5 | −147630.79251 | 2.6880 2.7056 | −0.395 | 0.8938 |
| Our DFT code | r2scan | 500 | Y24Sn8Zn2H2 | 64.070 | 5 | −147631.22298 | 2.6993 2.7219 | −0.422 | 0.7969 |
| Our DFT code | r2scan | 500 | Y24Sn8Zn2H2 | 64.070 | 5 | −147630.62719 |  | −0.401 | 0.6072 |
| Our DFT code | r2scan | 500 | Y24Sn8Zn2H2 | 64.070 | 5 | −147630.74671 | 2.6613 2.6615 | −0.415 | 0.5464 |
| Our DFT code | r2scan | 500 | Y24Sn8Zn2H2 | 64.070 | 5 | −147630.76959 |  | −0.373 | 0.6012 |
| Our DFT code | r2scan | 500 | Y24Sn8Zn2H2 | 64.070 | 5 | −147630.78804 |  | −0.388 | 0.4624 |
| Our DFT code | r2scan | 500 | Y24Sn8Zn2H2 | 64.070 | 5 | −147630.78075 | 2.6595 2.6606 | −0.375 | 0.4496 |
| Our DFT code | r2scan | 500 | Y24Sn8Zn2H2 | 64.070 | 5 | −147630.74988 | 2.6630 2.6691 | −0.370 | 0.4443 |
| Our DFT code | r2scan | 500 | Y24Sn8Zn2H2 | 64.070 | 5 | −147630.75958 |  | −0.308 | 0.6905 |
| Our DFT code | r2scan | 500 | Y24Sn8Zn2H2 | 64.070 | 5 | −147630.77860 |  | −0.350 | 0.4022 |
| Our DFT code | r2scan | 500 | Y24Sn8Zn2H2 | 64.070 | 5 | −147630.80256 | 2.6760 2.6776 | −0.380 | 0.4157 |
| Our DFT code | r2scan | 500 | Y24Sn8Zn2H2 | 64.070 | 5 | −147630.83806 | 2.6761 2.6784 | −0.383 | 0.4190 |
| Our DFT code | r2scan | 500 | Y24Sn8Zn2H2 | 64.070 | 5 | −147630.84782 | 2.6766 2.6857 | −0.387 | 0.4214 |
| Our DFT code | r2scan | 500 | Y24Sn8Zn2H2 | 64.070 | 5 | −147630.85536 | 2.6789 2.6900 | −0.397 | 0.4330 |
| Our DFT code | r2scan | 500 | Y24Sn8Zn2H2 | 64.070 | 5 | −147630.86950 | 2.6808 2.6902 | −0.405 | 0.4435 |
| Our DFT code | r2scan | 500 | Y24Sn8Zn2H2 | 64.070 | 5 | −147630.89392 | 2.6840 2.6931 | −0.405 | 0.4655 |
| Our DFT code | r2scan | 500 | Y24Sn8Zn2H2 | 64.070 | 5 | −147630.88862 | 2.6793 2.6874 | −0.419 | 0.7619 |
| Our DFT code | r2scan | 500 | Y24Sn8Zn2H2 | 64.070 | 5 | −147630.91254 | 2.6845 2.6927 | −0.389 | 0.4983 |
| Our DFT code | r2scan | 500 | Y24Sn8Zn2H2 | 64.070 | 5 | −147630.90792 | 2.6889 2.6987 | −0.418 | 0.4790 |
| Our DFT code | r2scan | 500 | Y24Sn8Zn2H2 | 64.070 | 5 | −147630.91994 | 2.6871 2.6962 | −0.409 | 0.4916 |
| Our DFT code | r2scan | 500 | Y24Sn8Zn2H2 | 64.070 | 5 | −147630.92304 | 2.6864 2.6956 | −0.406 | 0.4938 |
| Our DFT code | r2scan | 500 | Y24Sn8Zn2H2 | 64.070 | 5 | −147630.92703 | 2.6906 2.6988 | −0.408 | 0.4926 |
| Our DFT code | r2scan | 500 | Y24Sn8Zn2H2 | 64.070 | 5 | −147630.92999 | 2.6909 2.6977 | −0.411 | 0.4922 |
| Our DFT code | r2scan | 500 | Y24Sn8Zn2H2 | 64.070 | 5 | −147630.93144 | 2.6906 2.6989 | −0.423 | 0.4950 |
| Our DFT code | r2scan | 500 | Y24Sn8Zn2H2 | 64.070 | 5 | −147630.99861 | 2.7661 2.7839 | −0.534 | 0.4706 |
| Our DFT code | r2scan | 500 | Y24Sn8Zn2H2 | 64.070 | 5 | −147631.01388 |  | −0.501 | 0.4948 |
| Our DFT code | r2scan | 500 | Y24Sn8Zn2H2 | 64.070 | 5 | −147630.98029 | 2.7585 2.7708 | −0.540 | 0.5270 |
| Our DFT code | r2scan | 500 | Y24Sn8Zn2H2 | 64.070 | 5 | −147630.97173 | 2.7630 2.7747 | −0.520 | 0.5224 |
| Our DFT code | r2scan | 500 | Y24Sn8Zn2H2 | 64.070 | 5 | −147630.96245 | 2.7580 2.7682 | −0.515 | 0.4745 |
| Our DFT code | r2scan | 500 | Y24Sn8Zn2H2 | 64.070 | 5 | −147631.19106 |  | −0.380 | 0.4481 |
| Our DFT code | r2scan | 500 | Y24Sn8Zn2H2 | 64.070 | 5 | −147631.19893 | 2.7176 2.7216 | −0.388 | 0.4292 |
| Our DFT code | r2scan | 500 | Y24Sn8Zn2H2 | 64.070 | 5 | −147633.18564 | 2.7232 2.7279 | −0.365 | 0.5388 |
| Our DFT code | r2scan | 500 | Y24Sn8Zn2H2 | 64.070 | 13 | −147631.20631 |  | −0.390 | 0.4341 |
| Our DFT code | r2scan | 500 | Y24Sn8Zn2 | 67.839 | 9 | −147599.12567 |  | −0.391 | 0.4538 |
| Our DFT code | r2scan | 500 | Y24Sn8Zn2H2 | 64.070 | 13 | −147631.20873 |  | −0.388 | 0.4321 |
| Our DFT code | r2scan | 500 | Y24Sn8Zn2H2 | 64.070 | 13 | −147633.18843 |  | −0.364 | 0.5399 |
